# Local structure and the atoms' vibrations: Al3Co2Cu9B2P2Cl36, polymorph S186

The nominal charges in Al3Co2Cu9B2P2Cl36 are Al +3, Co +3, Cu +1, B +3, P +3 and Cl -1.

Local structure and the atoms' vibrations of polymorph S186: near contacts, from the learned potential's harmonic phonons
| Pair | Contacts in the primitive cell | Mean length (Å) | Static variance (Å²) | Thermal σ² at 20 K (Å²) | At 300 K | Range of lengths (Å) | Range of σ² at 300 K |
| --- | --- | --- | --- | --- | --- | --- | --- |
| B–Cl | 8 | 1.858 | 0.0008 | 0.0031 | 0.0036 | 1.805 to 1.879 | 0.0030 to 0.0039 |
| Al–Cl | 12 | 2.146 | 0.0002 | 0.0023 | 0.0030 | 2.121 to 2.162 | 0.0028 to 0.0032 |
| P–Cl | 7 | 1.974 | 0.0021 | 0.0018 | 0.0021 | 1.923 to 2.033 | 0.0017 to 0.0026 |
| Cu–P | 1 | 2.164 | 0.0000 | 0.0024 | 0.0046 | 2.164 to 2.164 | 0.0046 to 0.0046 |
| Co–Cl | 8 | 2.291 | 0.0006 | 0.0026 | 0.0045 | 2.268 to 2.335 | 0.0041 to 0.0054 |
| Cu–Cl | 31 | 2.323 | 0.0068 | 0.0039 | 0.0119 | 2.137 to 2.525 | 0.0035 to 0.0290 |

The atoms' vibrations in S186, where β is the reduced partition function ratio for a nominal isotope one unit heavier than the element's mean mass
| Element | Kinetic energy at 300 K (meV) | Mean force constant (N/m) | 1000 ln β per mass unit at 300 K | At 600 K |
| --- | --- | --- | --- | --- |
| B | 66.18 | 276 | 89.75 | 25.21 |
| Al | 50.26 | 267 | 15.88 | 4.22 |
| P | 54.62 | 440 | 19.16 | 5.24 |
| Cl | 42.59 | 113 | 4.04 | 1.05 |
| Co | 41.83 | 147 | 1.97 | 0.50 |
| Cu | 39.96 | 61 | 0.71 | 0.18 |

Limits and warnings
The motion is harmonic, so the peaks are symmetric. These values have no error bar of their own.
For these phonons DFT's structure of S186 was relaxed afresh in the learned potential, which changed it by 3.9% in volume and up to 0.58 Å in an atom's place. The phonons are those of the result, which can differ from the search's structure too.
With the force constants interpolated between the supercell's own wave vectors, S186 has imaginary modes down to 0.08i THz, which are left out of any sum that meets them. At q = (−1/13, 1/13, 1/13) in the conventional cell's reciprocal axes, interpolation gives 0.08i THz, and a supercell that holds that wave vector gives 0.18 THz. So that mode is an artefact of the interpolation.
The potential has no spins, so magnetic order, its heat capacity and its coupling to the lattice are left out.
In S186 53% of the rms force at 600 K isn't harmonic, so its values at that temperature and above are rough.
For Cu in S186 57% of the rms force isn't harmonic at 300 K, so that element's motion is rough from there.
No separate long-range electric term is added to the phonons, so the splitting of longitudinal from transverse optical modes is missing at Γ and rough near it.
Neutrons are strongly absorbed by natural B, and that absorption is left out.

Wall time and hardware
The phonons, the pair distributions and the neutron spectra together, in the learned potential, for S186 (54 atoms in the cell): 29 s on one H100 and 20 CPU cores, both shared with up to five other calculations.
